# HSE06 under pressure for F1-1: KGdAl8O14

Its self-consistent runs, the preliminary ones and those for corrections included. Energies and band edges depend on the cutoff and k-points, and different programs and functionals share no zero. A gap that is reported also takes in k-points off these meshes
| Program | Functional | Cutoff (eV) | Cell | Å³/atom | k-points | Energy (eV) | Band edges on its mesh (eV) | Pressure (GPa) | Largest force (eV/Å) |
| --- | --- | --- | --- | --- | --- | --- | --- | --- | --- |
| Our DFT code | r2scan+rvv10 (spin) | 500 | K2Gd2Al16O28 | 10.974 | 29 | −46406.39806 | 6.2179 9.6998 | 0.103 | 0.0010 |
| Our DFT code | r2scan+rvv10 (spin) | 500 | K2Gd2Al16O28 | 11.084 | 29 | −46406.35212 | 6.1151 9.5620 | −1.596 | 0.0012 |
| Our DFT code | r2scan+rvv10 (spin) | 500 | K2Gd2Al16O28 | 11.084 | 29 | −46406.35035 | 6.1124 9.5546 | −1.596 | 0.0019 |
| Our DFT code | r2scan+rvv10 (spin) | 500 | K2Gd2Al16O28 | 11.084 | 29 | −46406.34842 | 6.1016 9.4752 | −1.448 | 0.0012 |
| Our DFT code | r2scan+rvv10 (spin) | 500 | K2Gd2Al16O28 | 10.974 | 29 | −46406.36806 | 6.2213 9.7085 | 0.140 | 0.0016 |
| Our DFT code | r2scan+rvv10 (spin) | 500 | K2Gd2Al16O28 | 10.757 | 29 | −46406.27983 | 6.4413 10.0518 | 3.597 | 0.0017 |
| Our DFT code | r2scan+rvv10 (spin) | 500 | K2Gd2Al16O28 | 11.196 | 29 | −46406.29577 | 6.0013 9.3582 | −3.124 | 0.0020 |
| Our DFT code | hse06 (spin) | 500 | K2Gd2Al16O28 | 10.974 | 6 | −46312.11112 | 5.4160 11.4329 |  |  |
| Our DFT code | r2scan+rvv10 (spin) | 500 | K2Gd2Al16O28 | 10.757 | 29 | −46406.27983 | 6.4413 10.0517 |  |  |
| Our DFT code | r2scan+rvv10 (spin) | 500 | K2Gd2Al16O28 | 10.974 | 29 | −46406.39806 | 6.2179 9.6997 |  |  |
| Our DFT code | r2scan+rvv10 (spin) | 500 | K2Gd2Al16O28 | 11.196 | 29 | −46406.29577 | 6.0013 9.3582 |  |  |
| Our DFT code | hse06 (spin) | 500 | K2Gd2Al16O28 | 10.757 | 6 | −46311.94702 | 5.6337 11.7929 |  |  |
| Our DFT code | hse06 (spin) | 500 | K2Gd2Al16O28 | 10.974 | 6 | −46312.11122 | 5.4139 11.4358 |  |  |
| Our DFT code | hse06 (spin) | 500 | K2Gd2Al16O28 | 11.196 | 6 | −46312.05628 | 5.2007 11.0767 |  |  |
